# Powder patterns and thermal motion: Ga2Sb5F21, polymorph S10

DFT here is VASP in r²SCAN+rVV10.

The nominal charges in Ga2Sb5F21 are Ga +3, Sb +3 and F -1.

Conventional cell of polymorph S10 at 300 K, from DFT's static cell and the learned potential's expansion by zero-point and thermal motion together
| Space group | a (Å) | b | c | α (°) | β | γ |
| --- | --- | --- | --- | --- | --- | --- |
| P1 | 4.680 | 9.179 | 10.634 | 97.9 | 99.7 | 99.7 |

Its highest X-ray peaks from 2θ = 3.1° to 70°, simulated for a wavelength of 1.5406 Å and lines 0.12° wide, each given by the reflection that adds the most at its top, and how far the learned potential's own cell would shift that
| h k l | d (Å) | 2θ (°) | Peak's height (highest = 100) | Shift in 2θ (°) |
| --- | --- | --- | --- | --- |
| 0 2 −1 | 4.374 | 20.29 | 53 | −0.21 |
| 1 0 1 | 3.873 | 22.94 | 87 | −0.61 |
| 1 0 −2 | 3.792 | 23.44 | 53 | −0.18 |
| 0 2 −2 | 3.702 | 24.02 | 60 | −0.57 |
| 0 0 3 | 3.442 | 25.86 | 100 | −0.64 |
| 1 −2 1 | 3.331 | 26.74 | 57 | −0.31 |

Mean square displacements in S10 at 300 K, in the learned potential (Å²)
| F | Ga | Sb |
| --- | --- | --- |
| 0.0274 | 0.0119 | 0.0175 |

Limits and warnings
Texture, absorption, anomalous scattering and diffuse scattering are left out.
With the force constants interpolated between the supercell's own wave vectors, S10 has imaginary modes down to 0.62i THz, which are left out of any sum that meets them. At q = (0, −2/11, 1/11) in the conventional cell's reciprocal axes, interpolation gives 0.62i THz, and a supercell that holds that wave vector gives 0.22 THz. So that mode is an artefact of the interpolation. False softness tends to overstate the atoms' thermal motion, and makes other values that hang on the lowest modes less sure.
In S10 46% of the rms force at 600 K isn't harmonic, so its values at that temperature and above are rough.
No separate long-range electric term is added to the phonons, so the splitting of longitudinal from transverse optical modes is missing at Γ and rough near it.
